# Charges and bonding: Li20Zr2Ti, polymorph S6

Calculated with VASP (r²SCAN+rVV10 and r²SCAN).

Li20Zr2Ti is treated as an alloy, with no charges.

Charges and bonding of Li20Zr2Ti in polymorph S6
Structure: S6 (P1), 23 atoms
Method: Bader basins of the density in r²SCAN with rVV10, by critic2

Bader charges (e) and basin volumes (Å³), as each element's mean (± is the change with lighter settings, and at least 0.01)
Li: +0.82 ± 0.01, volume 5.1
Zr: -0.74 ± 0.06, volume 34.7, sites from -0.76 to -0.72
Ti: +0.49 ± 0.09, volume 15.6
Away from the nuclei: 0.667 electrons per atom

Hirshfeld charges (e), as each element's mean
Li 0.00, Zr -0.02, Ti +0.01

Least density on the line between neighbours (e/Å³), as a mean, with their mean distance and the ELF there
Zr–Zr: 0.19 at 3.10 Å, ELF 0.23
Zr–Ti: 0.19 at 2.97 Å, ELF 0.20
Ti–Ti: 0.16 at 3.10 Å, ELF 0.34
Li–Zr: 0.07 at 3.25 Å, ELF 0.09
Li–Li: 0.05 at 3.14 Å, ELF 0.11

Range of the smooth density's electrostatic energy at the nuclei, among each element's sites (eV; not core levels: no exchange, correlation or one-centre terms)
Li 0.28, Zr 0.00, Ti 0.00

Wall time and hardware
Rough PBE steps, only to start the orbitals (for the charges; the 2 starts that it took to settle the electrons), in VASP at 600 eV, 23 atoms of S6 (P1), 74 k-points, 70 bands: 2071 s on 16 CPU cores (AMD EPYC)
r²SCAN+rVV10, self-consistent (for the charges; the 2 passes that it took to settle the electrons), in VASP at 600 eV, 23 atoms of S6 (P1), 74 k-points, 70 bands: 8561 s on 16 CPU cores (AMD EPYC)
r²SCAN+rVV10, ELF of converged orbitals (for the charges), in VASP at 600 eV, 23 atoms of S6 (P1), 74 k-points, 72 bands: 17 s on 16 CPU cores (AMD EPYC)
Rough PBE steps, only to start the orbitals (for the charges' error bars), in VASP at 500 eV, 23 atoms of S6 (P1), 41 k-points, 69 bands: 341 s on 16 CPU cores (Intel(R) Xeon(R) Processor @ 2.80GHz)
r²SCAN, self-consistent (for the charges' error bars), in VASP at 500 eV, 23 atoms of S6 (P1), 41 k-points, 69 bands: 2331 s on 16 CPU cores (Intel(R) Xeon(R) Processor @ 2.80GHz)
Bader basins in critic2, 23 atoms of S6 (P1), grid 54×54×960: 12.3 s with 16 CPU threads (AMD EPYC)
Hirshfeld charges in critic2, 23 atoms of S6 (P1), grid 54×54×960: 43.3 s with 16 CPU threads (AMD EPYC)
